# Charges and bonding: Co3Mo5F26, polymorph S52

The nominal charges in Co3Mo5F26 are Co +2, Mo +4 and F -1.

Charges and bonding of Co3Mo5F26 in polymorph S52
Structure: S52 (Cm), 34 atoms
Spins: collinear, with opposed sublattices, the lowest order found in this cell; U − J: Co 2.5 eV, Mo 1.3 eV, as calculated in VASP for this composition (for Co chosen within the range tried to match HSE06's moment; for Mo chosen within the range tried to match half of HSE06's gap)
Method: Bader basins of the density in r²SCAN+U with rVV10, by critic2

Bader charges (e) and basin volumes (Å³), as each element's mean (± is the change with lighter settings and to HSE06, and at least 0.01)
Co: +1.61 ± 0.01, nominal charge +2, volume 9.1
Mo: +2.62 ± 0.03, nominal charge +4, volume 10.3, sites from +2.62 to +2.64
F: -0.69 ± 0.01, nominal charge -1, volume 13.6, sites from -0.73 to -0.65
Nominal charges are assumed with the formula, for every polymorph alike, and need not be this structure's oxidation states

Hirshfeld charges (e), as each element's mean
Co +0.39, Mo +0.84, F -0.21

Least density on the line between neighbours (e/Å³), as a mean, with their mean distance and the ELF there
Mo–F: 0.71 at 1.99 Å, ELF 0.16
Co–F: 0.40 at 2.05 Å, ELF 0.08

Range of the smooth density's electrostatic energy at the nuclei, among each element's sites (eV; not core levels: no exchange, correlation or one-centre terms)
Co 0.13, Mo 1.04, F 1.68

Moments of 0.1 μB or more, in spheres (radii Co 0.89 Å, Mo 0.86 Å; the spin outside is missed, so projected moments can be larger)
Co +2.63, +2.63, -2.63; Mo +1.05, -1.03, -1.04, +1.05, +1.06

Wall time and hardware
r²SCAN+rVV10+U, self-consistent (for the charges), in VASP at 600 eV, 34 atoms of S52 (Cm), 14 k-points, 186 bands: 1360 s on 60 CPU cores (AMD EPYC)
r²SCAN+rVV10+U, ELF of converged orbitals (for the charges), in VASP at 600 eV, 34 atoms of S52 (Cm), 14 k-points, 195 bands: 11 s on 60 CPU cores (AMD EPYC)
r²SCAN+U, self-consistent (for the charges' error bars), in VASP at 500 eV, 34 atoms of S52 (Cm), 8 k-points, 195 bands: 422 s on 60 CPU cores (Intel(R) Xeon(R) Processor)
HSE06, self-consistent from converged r²SCAN+U orbitals (for the charges' error bars), in VASP at 500 eV, 34 atoms of S52 (Cm), 8 k-points, 180 bands: 2376 s on 60 CPU cores (Intel(R) Xeon(R) Processor)
Bader basins in critic2, 34 atoms of S52 (Cm), grid 128×128×128: 4.4 s with 16 CPU threads (AMD EPYC)
Hirshfeld charges in critic2, 34 atoms of S52 (Cm), grid 128×128×128: 6.6 s with 16 CPU threads (AMD EPYC)
